# A comparison of methods: CsPoF3

The nominal charges in CsPoF3 are Cs +1, Po +2 and F -1.

VASP's OUTCAR for polymorph S5, relaxed in r2SCAN+D3(BJ)
  FREE ENERGIE OF THE ION-ELECTRON SYSTEM (eV)
  ---------------------------------------------------
  free  energy   TOTEN  =      -860.53051300 eV
  energy  without entropy=     -860.53051300  energy(sigma->0) =     -860.53051300
 Edisp (eV)   -2.67943
  in kB       0.93789     0.90372     1.24749     0.12746     0.03193    -0.02635
  external pressure =        1.03 kB  Pullay stress =        0.00 kB
 VOLUME and BASIS-vectors are now :
 -----------------------------------------------------------------------------
  energy-cutoff  :      600.00
  volume of cell :      969.44
      direct lattice vectors                 reciprocal lattice vectors
     9.602853587  0.000000000  0.000000000     0.104135712 -0.011741862 -0.018806107
     1.086053733  9.631945748 -0.000000000     0.000000000  0.103821183 -0.011910662
     2.028389361  1.202424007 10.481120317    -0.000000000  0.000000000  0.095409648
  length of vectors
     9.602853587  9.692981564 10.743094060     0.106469656  0.104502162  0.095409648

VASP's OUTCAR for polymorph S5, relaxed in r2SCAN+D4
  FREE ENERGIE OF THE ION-ELECTRON SYSTEM (eV)
  ---------------------------------------------------
  free  energy   TOTEN  =      -859.80089203 eV
  energy  without entropy=     -859.80089203  energy(sigma->0) =     -859.80089203
  Edisp (eV):   -1.88094
  in kB      -2.86405    -2.12287    -2.52229    -0.08440     0.18075     0.04951
  external pressure =       -2.50 kB  Pullay stress =        0.00 kB
 VOLUME and BASIS-vectors are now :
 -----------------------------------------------------------------------------
  energy-cutoff  :      600.00
  volume of cell :      995.89
      direct lattice vectors                 reciprocal lattice vectors
     9.650193269 -0.045473463  0.016042999     0.103603235 -0.011180408 -0.018678152
     1.045796482  9.685786283  0.003043975     0.000505776  0.103193149 -0.011736418
     2.050205119  1.201520031 10.652788436    -0.000156170 -0.000012649  0.093903618
  length of vectors
     9.650313743  9.742081681 10.914618311     0.105865505  0.103859642  0.093903749

VASP's OUTCAR for polymorph S5, relaxed in r2SCAN+rVV10
  FREE ENERGIE OF THE ION-ELECTRON SYSTEM (eV)
  ---------------------------------------------------
  free  energy   TOTEN  =      -843.91920899 eV
  energy  without entropy=     -843.91920899  energy(sigma->0) =     -843.91920899
  in kB      -1.82178    -1.93624    -1.67290     0.13654    -0.03060    -0.09349
  external pressure =       -1.81 kB  Pullay stress =        0.00 kB
 VOLUME and BASIS-vectors are now :
 -----------------------------------------------------------------------------
  energy-cutoff  :      600.00
  volume of cell :      969.44
      direct lattice vectors                 reciprocal lattice vectors
     9.600597904  0.194046052 -0.075241433     0.104225928 -0.010611471 -0.018977359
     0.887457168  9.638495195 -0.515486353    -0.002218400  0.103026530 -0.017358406
     2.073995866  1.794724381 10.387086907     0.000644892  0.005036094  0.095274460
  length of vectors
     9.602853495  9.692981792 10.743094009     0.106469656  0.104502160  0.095409647

VASP's OUTCAR for polymorph S7, relaxed in r2SCAN+D3(BJ)
  FREE ENERGIE OF THE ION-ELECTRON SYSTEM (eV)
  ---------------------------------------------------
  free  energy   TOTEN  =      -430.36803596 eV
  energy  without entropy=     -430.36803596  energy(sigma->0) =     -430.36803596
 Edisp (eV)   -1.31474
  in kB      -2.30147    -2.22372    -2.09175    -0.03522     0.05476     0.03175
  external pressure =       -2.21 kB  Pullay stress =        0.00 kB
 VOLUME and BASIS-vectors are now :
 -----------------------------------------------------------------------------
  energy-cutoff  :      600.00
  volume of cell :      493.10
      direct lattice vectors                 reciprocal lattice vectors
     6.574222342  0.005729210  0.004286797     0.152110701 -0.000367713 -0.001740366
     0.017251861  7.086226375  0.010628003    -0.000102103  0.141167200 -0.032082699
     0.126963606  2.406481433 10.588363741    -0.000061481 -0.000141547  0.094476206
  length of vectors
     6.574226236  7.086255345 10.859130690     0.152121101  0.144767014  0.094476332

VASP's OUTCAR for polymorph S7, relaxed in r2SCAN+D4
  FREE ENERGIE OF THE ION-ELECTRON SYSTEM (eV)
  ---------------------------------------------------
  free  energy   TOTEN  =      -430.00299003 eV
  energy  without entropy=     -430.00299003  energy(sigma->0) =     -430.00299003
  Edisp (eV):   -0.94067
  in kB      -2.18662    -1.97351    -2.10860     0.04124     0.03937     0.03668
  external pressure =       -2.09 kB  Pullay stress =        0.00 kB
 VOLUME and BASIS-vectors are now :
 -----------------------------------------------------------------------------
  energy-cutoff  :      600.00
  volume of cell :      497.23
      direct lattice vectors                 reciprocal lattice vectors
     6.611840148 -0.009503153  0.001192346     0.151243095 -0.000759319 -0.001999904
     0.035775356  7.084912440  0.015535393     0.000208719  0.141213904 -0.031902066
     0.152469094  2.398901753 10.619691651    -0.000017286 -0.000206495  0.094211586
  length of vectors
     6.611847085  7.085019796 10.888334455     0.151258223  0.144772760  0.094211814

VASP's OUTCAR for polymorph S7, relaxed in r2SCAN+rVV10
  FREE ENERGIE OF THE ION-ELECTRON SYSTEM (eV)
  ---------------------------------------------------
  free  energy   TOTEN  =      -422.05504322 eV
  energy  without entropy=     -422.05504322  energy(sigma->0) =     -422.05504322
  in kB      -1.86604    -1.73156    -1.84419    -0.11117    -0.05807    -0.13065
  external pressure =       -1.81 kB  Pullay stress =        0.00 kB
 VOLUME and BASIS-vectors are now :
 -----------------------------------------------------------------------------
  energy-cutoff  :      600.00
  volume of cell :      484.02
      direct lattice vectors                 reciprocal lattice vectors
     6.531961772  0.073672862  0.110606833     0.153062336  0.002035433  0.000476589
    -0.094631938  7.064990240  0.218780087    -0.002198883  0.140388007  0.036347082
     0.003424283 -2.693307780 10.402916009    -0.001581159 -0.002974092  0.095357424
  length of vectors
     6.533313566  7.069010328 10.745909921     0.153076611  0.145033575  0.095416893

VASP's OUTCAR for polymorph S3, relaxed in r2SCAN+D3(BJ)
  FREE ENERGIE OF THE ION-ELECTRON SYSTEM (eV)
  ---------------------------------------------------
  free  energy   TOTEN  =      -860.66468003 eV
  energy  without entropy=     -860.66468003  energy(sigma->0) =     -860.66468003
 Edisp (eV)   -2.59815
  in kB      -1.61818    -1.00981    -2.29598    -0.21608    -0.30989     0.16478
  external pressure =       -1.64 kB  Pullay stress =        0.00 kB
 VOLUME and BASIS-vectors are now :
 -----------------------------------------------------------------------------
  energy-cutoff  :      600.00
  volume of cell :      999.28
      direct lattice vectors                 reciprocal lattice vectors
     9.428797279  0.000000000 -0.000000000     0.106058066 -0.008806805 -0.019157553
     0.788096016  9.490835355  0.000000000    -0.000000000  0.105364803 -0.018023680
     2.175698412  1.910183097 11.166757576     0.000000000 -0.000000000  0.089551510
  length of vectors
     9.428797279  9.523499938 11.535984475     0.108133644  0.106895252  0.089551510

VASP's OUTCAR for polymorph S3, relaxed in r2SCAN+D4
  FREE ENERGIE OF THE ION-ELECTRON SYSTEM (eV)
  ---------------------------------------------------
  free  energy   TOTEN  =      -859.94754524 eV
  energy  without entropy=     -859.94754524  energy(sigma->0) =     -859.94754524
  Edisp (eV):   -1.85799
  in kB      -1.97685    -1.40822    -0.24685     0.01810    -0.39816    -0.30720
  external pressure =       -1.21 kB  Pullay stress =        0.00 kB
 VOLUME and BASIS-vectors are now :
 -----------------------------------------------------------------------------
  energy-cutoff  :      600.00
  volume of cell :     1008.67
      direct lattice vectors                 reciprocal lattice vectors
     9.436046240  0.000000000  0.000000000     0.105976590 -0.007681349 -0.019867010
     0.688304311  9.496267652  0.000000000     0.000000000  0.105304530 -0.018121516
     2.250618730  1.937097845 11.256518632     0.000000000 -0.000000000  0.088837413
  length of vectors
     9.436046240  9.521179662 11.641599737     0.108095970  0.106852390  0.088837413

VASP's OUTCAR for polymorph S3, relaxed in r2SCAN+rVV10
  FREE ENERGIE OF THE ION-ELECTRON SYSTEM (eV)
  ---------------------------------------------------
  free  energy   TOTEN  =      -844.03969421 eV
  energy  without entropy=     -844.03969421  energy(sigma->0) =     -844.03969421
  in kB      -1.35025    -2.87106    -2.88592    -0.14551    -0.47291    -0.01604
  external pressure =       -2.37 kB  Pullay stress =        0.00 kB
 VOLUME and BASIS-vectors are now :
 -----------------------------------------------------------------------------
  energy-cutoff  :      600.00
  volume of cell :      986.38
      direct lattice vectors                 reciprocal lattice vectors
     9.437288000 -0.000000000 -0.000000000     0.105962645 -0.008926903 -0.018725044
     0.797497000  9.466317000 -0.000000000     0.000000000  0.105637705 -0.018551014
     2.114471000  1.938936000 11.041162000     0.000000000  0.000000000  0.090570177
  length of vectors
     9.437288000  9.499850473 11.407792018     0.107974067  0.107254206  0.090570177

VASP's OUTCAR for polymorph S8, relaxed in r2SCAN+D3(BJ)
  FREE ENERGIE OF THE ION-ELECTRON SYSTEM (eV)
  ---------------------------------------------------
  free  energy   TOTEN  =      -860.56154116 eV
  energy  without entropy=     -860.56154116  energy(sigma->0) =     -860.56154116
 Edisp (eV)   -2.59243
  in kB      -3.66423    -3.63225    -3.48254    -0.12490     0.02359     0.04078
  external pressure =       -3.59 kB  Pullay stress =        0.00 kB
 VOLUME and BASIS-vectors are now :
 -----------------------------------------------------------------------------
  energy-cutoff  :      600.00
  volume of cell :     1000.44
      direct lattice vectors                 reciprocal lattice vectors
     9.376020038  0.011734431 -0.007633240     0.106661770 -0.005638869 -0.000429029
     0.500552640  9.467063409  0.014694128    -0.000167418  0.105705193 -0.043143738
     0.288758677  4.603871627 11.278688803     0.000072405 -0.000141531  0.088718707
  length of vectors
     9.376030488  9.480298437 12.185558529     0.106811582  0.114170915  0.088718849

VASP's OUTCAR for polymorph S8, relaxed in r2SCAN+D4
  FREE ENERGIE OF THE ION-ELECTRON SYSTEM (eV)
  ---------------------------------------------------
  free  energy   TOTEN  =      -859.84449025 eV
  energy  without entropy=     -859.84449025  energy(sigma->0) =     -859.84449025
  Edisp (eV):   -1.86752
  in kB      -2.16060    -2.65144    -2.41685    -0.16382     0.04255     0.10385
  external pressure =       -2.41 kB  Pullay stress =        0.00 kB
 VOLUME and BASIS-vectors are now :
 -----------------------------------------------------------------------------
  energy-cutoff  :      600.00
  volume of cell :     1002.12
      direct lattice vectors                 reciprocal lattice vectors
     9.387672625  0.000000000  0.000000000     0.106522675 -0.005673846 -0.000296927
     0.504438908  9.470504514  0.000000000     0.000000000  0.105590996 -0.043279212
     0.277498279  4.619972320 11.271634905     0.000000000 -0.000000000  0.088718275
  length of vectors
     9.387672625  9.483929268 12.184863683     0.106674088  0.114116382  0.088718275

VASP's OUTCAR for polymorph S8, relaxed in r2SCAN+rVV10
  FREE ENERGIE OF THE ION-ELECTRON SYSTEM (eV)
  ---------------------------------------------------
  free  energy   TOTEN  =      -843.90746697 eV
  energy  without entropy=     -843.90746697  energy(sigma->0) =     -843.90746697
  in kB      -0.75523    -1.88019    -2.05177     0.34150     0.04755     0.03598
  external pressure =       -1.56 kB  Pullay stress =        0.00 kB
 VOLUME and BASIS-vectors are now :
 -----------------------------------------------------------------------------
  energy-cutoff  :      600.00
  volume of cell :      983.30
      direct lattice vectors                 reciprocal lattice vectors
     9.379971964 -0.046123677 -0.025083535     0.106578064 -0.006061769 -0.000843502
     0.535384313  9.406570884  0.047137049     0.000408883  0.106500528 -0.042931834
     0.344230777  4.498850023 11.163526201     0.000237746 -0.000463310  0.089756812
  length of vectors
     9.380118902  9.421912441 12.040866397     0.106753643  0.114828882  0.089758323

VASP's OUTCAR for polymorph S6, relaxed in r2SCAN+D3(BJ)
  FREE ENERGIE OF THE ION-ELECTRON SYSTEM (eV)
  ---------------------------------------------------
  free  energy   TOTEN  =      -860.62929522 eV
  energy  without entropy=     -860.62929522  energy(sigma->0) =     -860.62929522
 Edisp (eV)   -2.62586
  in kB       0.53992     0.90332     0.87493     0.07639     0.01757    -0.07317
  external pressure =        0.77 kB  Pullay stress =        0.00 kB
 VOLUME and BASIS-vectors are now :
 -----------------------------------------------------------------------------
  energy-cutoff  :      600.00
  volume of cell :      988.90
      direct lattice vectors                 reciprocal lattice vectors
     9.257633528  0.000000000  0.000000000     0.108018966 -0.006357440 -0.040591857
     0.547107007  9.295869724 -0.000000000    -0.000000000  0.107574657 -0.002326299
     4.332792426  0.248494121 11.491072342    -0.000000000  0.000000000  0.087024080
  length of vectors
     9.257633528  9.311955756 12.283305056     0.115569083  0.107599807  0.087024080

VASP's OUTCAR for polymorph S6, relaxed in r2SCAN+D4
  FREE ENERGIE OF THE ION-ELECTRON SYSTEM (eV)
  ---------------------------------------------------
  free  energy   TOTEN  =      -859.89923918 eV
  energy  without entropy=     -859.89923918  energy(sigma->0) =     -859.89923918
  Edisp (eV):   -1.84118
  in kB      -4.43450    -0.84386    -2.79886     0.16742     0.13188     0.12755
  external pressure =       -2.69 kB  Pullay stress =        0.00 kB
 VOLUME and BASIS-vectors are now :
 -----------------------------------------------------------------------------
  energy-cutoff  :      600.00
  volume of cell :     1017.14
      direct lattice vectors                 reciprocal lattice vectors
     9.320964359 -0.000000000 -0.000000000     0.107285036 -0.006046252 -0.040209100
     0.528926335  9.385298309 -0.000000000    -0.000000000  0.106549623 -0.002406226
     4.372492147  0.262576621 11.627103714     0.000000000  0.000000000  0.086005941
  length of vectors
     9.320964359  9.400190818 12.424861160     0.114731896  0.106576790  0.086005941

VASP's OUTCAR for polymorph S6, relaxed in r2SCAN+rVV10
  FREE ENERGIE OF THE ION-ELECTRON SYSTEM (eV)
  ---------------------------------------------------
  free  energy   TOTEN  =      -843.99507121 eV
  energy  without entropy=     -843.99507121  energy(sigma->0) =     -843.99507121
  in kB      -2.11947    -1.62438    -1.67643    -0.02532    -0.04294    -0.05944
  external pressure =       -1.81 kB  Pullay stress =        0.00 kB
 VOLUME and BASIS-vectors are now :
 -----------------------------------------------------------------------------
  energy-cutoff  :      600.00
  volume of cell :      988.90
      direct lattice vectors                 reciprocal lattice vectors
     9.251501693  0.148178535  0.302543168     0.109394273 -0.006446688 -0.036708948
     0.411849219  9.294030369 -0.404854205    -0.001483417  0.107347407 -0.007214650
     3.942847628  0.834327607 11.603337003    -0.002904083  0.003913568  0.086887519
  length of vectors
     9.257633219  9.311956143 12.283304913     0.115569086  0.107599803  0.087024081

VASP's OUTCAR for polymorph S1, relaxed in r2SCAN+D3(BJ)
  FREE ENERGIE OF THE ION-ELECTRON SYSTEM (eV)
  ---------------------------------------------------
  free  energy   TOTEN  =      -860.41495321 eV
  energy  without entropy=     -860.41495321  energy(sigma->0) =     -860.41495321
 Edisp (eV)   -2.59139
  in kB      -3.68925    -2.05614    -3.49249    -0.08027    -0.24829    -0.23123
  external pressure =       -3.08 kB  Pullay stress =        0.00 kB
 VOLUME and BASIS-vectors are now :
 -----------------------------------------------------------------------------
  energy-cutoff  :      600.00
  volume of cell :     1001.04
      direct lattice vectors                 reciprocal lattice vectors
     9.088210359  0.000000000 -0.000000000     0.110032664  0.002985452  0.006158320
    -0.251846362  9.282121671  0.000000000     0.000000000  0.107733990  0.037926484
    -0.550805522 -4.177496607 11.866598867     0.000000000 -0.000000000  0.084270144
  length of vectors
     9.088210359  9.285537642 12.592499088     0.110245295  0.114214845  0.084270144

VASP's OUTCAR for polymorph S1, relaxed in r2SCAN+D4
  FREE ENERGIE OF THE ION-ELECTRON SYSTEM (eV)
  ---------------------------------------------------
  free  energy   TOTEN  =      -859.67350268 eV
  energy  without entropy=     -859.67350268  energy(sigma->0) =     -859.67350268
  Edisp (eV):   -1.86127
  in kB      -4.05165    -2.92526    -2.23990    -0.28466    -0.52764     0.31502
  external pressure =       -3.07 kB  Pullay stress =        0.00 kB
 VOLUME and BASIS-vectors are now :
 -----------------------------------------------------------------------------
  energy-cutoff  :      600.00
  volume of cell :     1005.97
      direct lattice vectors                 reciprocal lattice vectors
     9.087976104  0.000000000  0.000000000     0.110035501  0.002714591  0.006042818
    -0.229580966  9.306026878  0.000000000    -0.000000000  0.107457244  0.038219868
    -0.548851491 -4.230657845 11.894725275     0.000000000 -0.000000000  0.084070878
  length of vectors
     9.087976104  9.308858344 12.636621112     0.110234732  0.114051820  0.084070878

VASP's OUTCAR for polymorph S1, relaxed in r2SCAN+rVV10
  FREE ENERGIE OF THE ION-ELECTRON SYSTEM (eV)
  ---------------------------------------------------
  free  energy   TOTEN  =      -843.78399626 eV
  energy  without entropy=     -843.78399626  energy(sigma->0) =     -843.78399626
  in kB      -1.83574    -1.79070    -1.97598     0.00385    -0.15774    -0.02789
  external pressure =       -1.87 kB  Pullay stress =        0.00 kB
 VOLUME and BASIS-vectors are now :
 -----------------------------------------------------------------------------
  energy-cutoff  :      600.00
  volume of cell :      979.06
      direct lattice vectors                 reciprocal lattice vectors
     8.959774900  0.039923660 -0.639423494     0.111508227 -0.002580409 -0.001586437
     0.218733964  9.208818541  0.395931758    -0.002932801  0.110132460 -0.034218859
     0.257510134  3.740352268 12.016150629     0.006030398 -0.003766174  0.084264417
  length of vectors
     8.982651199  9.219921118 12.587470853     0.111549361  0.115363297  0.084563832

VASP's OUTCAR for polymorph S4, relaxed in r2SCAN+D3(BJ)
  FREE ENERGIE OF THE ION-ELECTRON SYSTEM (eV)
  ---------------------------------------------------
  free  energy   TOTEN  =      -860.53187542 eV
  energy  without entropy=     -860.53187542  energy(sigma->0) =     -860.53187542
 Edisp (eV)   -2.56220
  in kB       1.25714     0.68437    -0.15753     0.50899     0.40787    -0.37188
  external pressure =        0.59 kB  Pullay stress =        0.00 kB
 VOLUME and BASIS-vectors are now :
 -----------------------------------------------------------------------------
  energy-cutoff  :      600.00
  volume of cell :     1012.05
      direct lattice vectors                 reciprocal lattice vectors
     9.229116000  0.000000000  0.000000000     0.108352739 -0.006268051 -0.008656592
     0.540073000  9.335978000  0.000000000     0.000000000  0.107112506 -0.029490832
     1.125484000  3.233929000 11.745828000    -0.000000000 -0.000000000  0.085136612
  length of vectors
     9.229116000  9.351586179 12.234765483     0.108878562  0.111098146  0.085136612

VASP's OUTCAR for polymorph S4, relaxed in r2SCAN+D4
  FREE ENERGIE OF THE ION-ELECTRON SYSTEM (eV)
  ---------------------------------------------------
  free  energy   TOTEN  =      -859.82685528 eV
  energy  without entropy=     -859.82685528  energy(sigma->0) =     -859.82685528
  Edisp (eV):   -1.81726
  in kB      -3.92504    -1.42303    -0.98094    -0.51702    -0.29304     0.21534
  external pressure =       -2.11 kB  Pullay stress =        0.00 kB
 VOLUME and BASIS-vectors are now :
 -----------------------------------------------------------------------------
  energy-cutoff  :      600.00
  volume of cell :     1030.59
      direct lattice vectors                 reciprocal lattice vectors
     9.261634976  0.056195999 -0.030213907     0.107984866 -0.006561119 -0.008350296
     0.570233776  9.358000412  0.021276830    -0.000743758  0.106971755 -0.029027483
     1.116853968  3.236829253 11.899710364     0.000275508 -0.000207926  0.084066359
  length of vectors
     9.261854744  9.375382177 12.382549542     0.108505793  0.110842701  0.084067067

VASP's OUTCAR for polymorph S4, relaxed in r2SCAN+rVV10
  FREE ENERGIE OF THE ION-ELECTRON SYSTEM (eV)
  ---------------------------------------------------
  free  energy   TOTEN  =      -843.84795939 eV
  energy  without entropy=     -843.84795939  energy(sigma->0) =     -843.84795939
  in kB      -1.47204    -1.99648    -2.89649     0.39239     0.44459    -0.42296
  external pressure =       -2.12 kB  Pullay stress =        0.00 kB
 VOLUME and BASIS-vectors are now :
 -----------------------------------------------------------------------------
  energy-cutoff  :      600.00
  volume of cell :     1012.05
      direct lattice vectors                 reciprocal lattice vectors
     9.229116160  0.000000000  0.000000000     0.108352737 -0.006268052 -0.008656592
     0.540073064  9.335977669  0.000000000    -0.000000000  0.107112510 -0.029490836
     1.125484043  3.233929361 11.745828287    -0.000000000 -0.000000000  0.085136610
  length of vectors
     9.229116160  9.351585852 12.234765858     0.108878560  0.111098151  0.085136610

VASP's OUTCAR for polymorph S2, relaxed in r2SCAN+D3(BJ)
  FREE ENERGIE OF THE ION-ELECTRON SYSTEM (eV)
  ---------------------------------------------------
  free  energy   TOTEN  =      -860.76782826 eV
  energy  without entropy=     -860.76782826  energy(sigma->0) =     -860.76782826
 Edisp (eV)   -2.62608
  in kB       0.56813     0.17157     0.71190     0.04407     0.04267     0.05519
  external pressure =        0.48 kB  Pullay stress =        0.00 kB
 VOLUME and BASIS-vectors are now :
 -----------------------------------------------------------------------------
  energy-cutoff  :      600.00
  volume of cell :      987.86
      direct lattice vectors                 reciprocal lattice vectors
     9.303924709 -0.000000000  0.000000000     0.107481523 -0.007501065 -0.022929542
     0.656099668  9.401143806  0.000000000     0.000000000  0.106370035 -0.019506922
     2.553942520  2.071172225 11.293973503    -0.000000000 -0.000000000  0.088542797
  length of vectors
     9.303924709  9.424010380 11.762916911     0.110155834  0.108143906  0.088542797

VASP's OUTCAR for polymorph S2, relaxed in r2SCAN+D4
  FREE ENERGIE OF THE ION-ELECTRON SYSTEM (eV)
  ---------------------------------------------------
  free  energy   TOTEN  =      -860.03782441 eV
  energy  without entropy=     -860.03782441  energy(sigma->0) =     -860.03782441
  Edisp (eV):   -1.85182
  in kB      -1.78733    -3.41437    -2.06803    -0.71950     0.08679     0.01699
  external pressure =       -2.42 kB  Pullay stress =        0.00 kB
 VOLUME and BASIS-vectors are now :
 -----------------------------------------------------------------------------
  energy-cutoff  :      600.00
  volume of cell :     1010.30
      direct lattice vectors                 reciprocal lattice vectors
     9.360965880  0.009328849  0.017443271     0.106876780 -0.007600691 -0.022873257
     0.669548459  9.446883567 -0.010652527    -0.000069791  0.105838367 -0.019150091
     2.592851408  2.069389984 11.427616776    -0.000163203  0.000110262  0.087524373
  length of vectors
     9.360986780  9.470586980 11.899398242     0.109560953  0.107556919  0.087524594

VASP's OUTCAR for polymorph S2, relaxed in r2SCAN+rVV10
  FREE ENERGIE OF THE ION-ELECTRON SYSTEM (eV)
  ---------------------------------------------------
  free  energy   TOTEN  =      -844.12223938 eV
  energy  without entropy=     -844.12223938  energy(sigma->0) =     -844.12223938
  in kB      -2.08183    -2.48612    -1.99040    -0.07289     0.00536     0.03927
  external pressure =       -2.19 kB  Pullay stress =        0.00 kB
 VOLUME and BASIS-vectors are now :
 -----------------------------------------------------------------------------
  energy-cutoff  :      600.00
  volume of cell :      987.86
      direct lattice vectors                 reciprocal lattice vectors
     9.303567478  0.064595626 -0.049833716     0.107406046 -0.006685729 -0.023527616
     0.590956414  9.405429866  0.025082732    -0.000841676  0.106425604 -0.019182988
     2.600227694  2.054909957 11.286379590     0.000476110 -0.000266039  0.088541120
  length of vectors
     9.303925183  9.424010272 11.762916443     0.110155828  0.108143907  0.088542800

VASP's OUTCAR for polymorph S58, relaxed in r2SCAN+D3(BJ)
  FREE ENERGIE OF THE ION-ELECTRON SYSTEM (eV)
  ---------------------------------------------------
  free  energy   TOTEN  =      -430.30995767 eV
  energy  without entropy=     -430.30995767  energy(sigma->0) =     -430.30995767
 Edisp (eV)   -1.42690
  in kB      -1.70321    -1.77781    -2.60001     0.53678    -0.71014     0.17997
  external pressure =       -2.03 kB  Pullay stress =        0.00 kB
 VOLUME and BASIS-vectors are now :
 -----------------------------------------------------------------------------
  energy-cutoff  :      600.00
  volume of cell :      457.60
      direct lattice vectors                 reciprocal lattice vectors
     4.375630902 -0.026797786 -0.001863915     0.228531898 -0.000898877 -0.002510291
     0.026271181  6.667482628  0.004203922     0.000909904  0.149990920 -0.020398993
     0.180687459  2.132214001 15.685928849     0.000026912 -0.000040305  0.063756574
  length of vectors
     4.375713357  6.667535710 15.831214368     0.228547452  0.151374446  0.063756592

VASP's OUTCAR for polymorph S58, relaxed in r2SCAN+D4
  FREE ENERGIE OF THE ION-ELECTRON SYSTEM (eV)
  ---------------------------------------------------
  free  energy   TOTEN  =      -429.92248316 eV
  energy  without entropy=     -429.92248316  energy(sigma->0) =     -429.92248316
  Edisp (eV):   -1.01796
  in kB      -2.50340    -2.07038    -2.11770     0.03690    -0.03709    -0.06779
  external pressure =       -2.23 kB  Pullay stress =        0.00 kB
 VOLUME and BASIS-vectors are now :
 -----------------------------------------------------------------------------
  energy-cutoff  :      600.00
  volume of cell :      462.91
      direct lattice vectors                 reciprocal lattice vectors
     4.399980936 -0.001510141 -0.000228816     0.227273268 -0.000909182 -0.002543427
     0.026459858  6.702652427 -0.031576190     0.000050125  0.149099545 -0.020149615
     0.184025988  2.119812731 15.686271845     0.000003416  0.000300122  0.063709413
  length of vectors
     4.399981201  6.702779031 15.829927225     0.227289317  0.150454923  0.063710120

VASP's OUTCAR for polymorph S58, relaxed in r2SCAN+rVV10
  FREE ENERGIE OF THE ION-ELECTRON SYSTEM (eV)
  ---------------------------------------------------
  free  energy   TOTEN  =      -422.08929053 eV
  energy  without entropy=     -422.08929053  energy(sigma->0) =     -422.08929053
  in kB      -2.06782    -1.88346    -1.70479     0.01383     0.01429     0.05279
  external pressure =       -1.89 kB  Pullay stress =        0.00 kB
 VOLUME and BASIS-vectors are now :
 -----------------------------------------------------------------------------
  energy-cutoff  :      600.00
  volume of cell :      449.18
      direct lattice vectors                 reciprocal lattice vectors
     4.366619293  0.014986580 -0.006864928     0.229014089 -0.000129913  0.002242332
     0.005537956  6.615771411 -0.182306792    -0.000493816  0.151619824  0.016891099
    -0.153699049 -1.738063375 15.596910397     0.000095028  0.001772174  0.064313683
  length of vectors
     4.366650407  6.618285110 15.694205989     0.229025103  0.152558592  0.064338165

VASP's OUTCAR for polymorph S39, relaxed in r2SCAN+D3(BJ)
  FREE ENERGIE OF THE ION-ELECTRON SYSTEM (eV)
  ---------------------------------------------------
  free  energy   TOTEN  =      -861.31111911 eV
  energy  without entropy=     -861.31111911  energy(sigma->0) =     -861.31111911
 Edisp (eV)   -2.68003
  in kB      -3.18774    -3.65908    -2.71352     0.01429    -0.60983    -0.43024
  external pressure =       -3.19 kB  Pullay stress =        0.00 kB
 VOLUME and BASIS-vectors are now :
 -----------------------------------------------------------------------------
  energy-cutoff  :      600.00
  volume of cell :      979.93
      direct lattice vectors                 reciprocal lattice vectors
     7.863573212 -0.020121008  0.017384627     0.127178928  0.036632108  0.037749440
    -2.433428461  8.452251511 -0.003787297     0.000243952  0.118393862  0.026682903
    -3.421782148 -3.316383548 14.746303923    -0.000149870 -0.000012779  0.067775953
  length of vectors
     7.863618171  8.795575253 15.497111740     0.137627800  0.121363682  0.067776120

VASP's OUTCAR for polymorph S39, relaxed in r2SCAN+D4
  FREE ENERGIE OF THE ION-ELECTRON SYSTEM (eV)
  ---------------------------------------------------
  free  energy   TOTEN  =      -860.56894223 eV
  energy  without entropy=     -860.56894223  energy(sigma->0) =     -860.56894223
  Edisp (eV):   -1.94123
  in kB      -0.81881    -2.12930    -1.12977    -0.15906     0.58222     0.11019
  external pressure =       -1.36 kB  Pullay stress =        0.00 kB
 VOLUME and BASIS-vectors are now :
 -----------------------------------------------------------------------------
  energy-cutoff  :      600.00
  volume of cell :      978.86
      direct lattice vectors                 reciprocal lattice vectors
     7.854339110 -0.007960463  0.005703370     0.127327531  0.036442800  0.037958889
    -2.417615299  8.450511459 -0.003459299     0.000100563  0.118375746  0.026733749
    -3.444766716 -3.328248938 14.750283096    -0.000049209  0.000013671  0.067786901
  length of vectors
     7.854345215  8.789540353 15.508530238     0.137772476  0.121356997  0.067786921

VASP's OUTCAR for polymorph S39, relaxed in r2SCAN+rVV10
  FREE ENERGIE OF THE ION-ELECTRON SYSTEM (eV)
  ---------------------------------------------------
  free  energy   TOTEN  =      -844.80505918 eV
  energy  without entropy=     -844.80505918  energy(sigma->0) =     -844.80505918
  in kB      -1.94705    -2.37402    -1.86155     0.15526    -0.06124     0.07116
  external pressure =       -2.06 kB  Pullay stress =        0.00 kB
 VOLUME and BASIS-vectors are now :
 -----------------------------------------------------------------------------
  energy-cutoff  :      600.00
  volume of cell :      959.28
      direct lattice vectors                 reciprocal lattice vectors
     7.820854177  0.122117475 -0.011456182     0.127313967  0.038744861  0.038005269
    -2.529207266  8.310963145 -0.000097318    -0.001830851  0.119766143  0.026773380
    -3.371303044 -3.336571020 14.695039798     0.000099241  0.000030998  0.068079979
  length of vectors
     7.821815901  8.687289439 15.441586222     0.138399461  0.122735875  0.068080058

VASP's OUTCAR for Po (P3_221), relaxed in r2SCAN+D3(BJ)
  FREE ENERGIE OF THE ION-ELECTRON SYSTEM (eV)
  ---------------------------------------------------
  free  energy   TOTEN  =      -178.74275851 eV
  energy  without entropy=     -178.74266105  energy(sigma->0) =     -178.74270978
 Edisp (eV)   -0.62972
  in kB      -2.58854    -2.84089    -1.24106     0.00000     0.00000     0.09284
  external pressure =       -2.22 kB  Pullay stress =        0.00 kB
 VOLUME and BASIS-vectors are now :
 -----------------------------------------------------------------------------
  energy-cutoff  :      600.00
  volume of cell :      113.29
      direct lattice vectors                 reciprocal lattice vectors
    -0.000000000 -4.598825957 -0.000000000    -0.125712377 -0.217446803 -0.000030575
    -3.977332196  2.299412978 -0.003714814    -0.251424755  0.000000000 -0.000061150
     0.001506447 -0.000000000 -6.193886694     0.000150793  0.000000000 -0.161449478
  length of vectors
     4.598825957  4.594179496  6.193886877     0.251170688  0.251424762  0.161449548

VASP's OUTCAR for Po (P3_221), relaxed in r2SCAN+D4
  FREE ENERGIE OF THE ION-ELECTRON SYSTEM (eV)
  ---------------------------------------------------
  free  energy   TOTEN  =      -178.60020442 eV
  energy  without entropy=     -178.60016277  energy(sigma->0) =     -178.60018360
  Edisp (eV):   -0.48240
  in kB      -2.93987    -2.74367    -1.65109     0.00000     0.00000    -0.27133
  external pressure =       -2.44 kB  Pullay stress =        0.00 kB
 VOLUME and BASIS-vectors are now :
 -----------------------------------------------------------------------------
  energy-cutoff  :      600.00
  volume of cell :      114.36
      direct lattice vectors                 reciprocal lattice vectors
    -0.000000000 -4.616428720 -0.000000000    -0.125089934 -0.216617663 -0.000033483
    -3.997123216  2.308214360 -0.003641524    -0.250179867  0.000000000 -0.000066966
     0.001658916 -0.000000000 -6.197556948     0.000146999  0.000000000 -0.161353863
  length of vectors
     4.616428720  4.615718882  6.197557170     0.250141369  0.250179876  0.161353930

VASP's OUTCAR for Po (P3_221), relaxed in r2SCAN+rVV10
  FREE ENERGIE OF THE ION-ELECTRON SYSTEM (eV)
  ---------------------------------------------------
  free  energy   TOTEN  =      -176.50996793 eV
  energy  without entropy=     -176.50995588  energy(sigma->0) =     -176.50996190
  in kB      -1.65825    -1.59073    -2.12901     0.00000     0.00000    -0.13228
  external pressure =       -1.79 kB  Pullay stress =        0.00 kB
 VOLUME and BASIS-vectors are now :
 -----------------------------------------------------------------------------
  energy-cutoff  :      600.00
  volume of cell :      112.94
      direct lattice vectors                 reciprocal lattice vectors
     3.957480240 -2.282539202  0.008056096     0.126342797 -0.219054288  0.000108891
     3.957480240  2.282539202  0.008056096     0.126342797  0.219054288  0.000108891
    -0.005388009  0.000000000  6.251523848    -0.000325626 -0.000000000  0.159960718
  length of vectors
     4.568555566  4.568555566  6.251526170     0.252878025  0.252878025  0.159961050

VASP's OUTCAR for Cs2PoF6 (P3m1), relaxed in r2SCAN+D3(BJ)
  FREE ENERGIE OF THE ION-ELECTRON SYSTEM (eV)
  ---------------------------------------------------
  free  energy   TOTEN  =      -156.42684798 eV
  energy  without entropy=     -156.42684798  energy(sigma->0) =     -156.42684798
 Edisp (eV)   -0.54597
  in kB      -2.46255    -2.46255    -2.43407     0.00000    -0.00000     0.00000
  external pressure =       -2.45 kB  Pullay stress =        0.00 kB
 VOLUME and BASIS-vectors are now :
 -----------------------------------------------------------------------------
  energy-cutoff  :      600.00
  volume of cell :      182.50
      direct lattice vectors                 reciprocal lattice vectors
     0.000000000  0.000000000 -4.942974023     0.000000000 -0.000000000 -0.202307355
     3.264698324 -5.654623369  0.000000000     0.153153508 -0.088423219  0.000000000
    -3.264698324 -5.654623369  0.000000000    -0.153153508 -0.088423219 -0.000000000
  length of vectors
     4.942974023  6.529396648  6.529396648     0.202307355  0.176846438  0.176846438

VASP's OUTCAR for Cs2PoF6 (P3m1), relaxed in r2SCAN+D4
  FREE ENERGIE OF THE ION-ELECTRON SYSTEM (eV)
  ---------------------------------------------------
  free  energy   TOTEN  =      -156.26473313 eV
  energy  without entropy=     -156.26473313  energy(sigma->0) =     -156.26473313
  Edisp (eV):   -0.38077
  in kB      -2.36290    -2.36290    -2.32445     0.00000     0.00000     0.00000
  external pressure =       -2.35 kB  Pullay stress =        0.00 kB
 VOLUME and BASIS-vectors are now :
 -----------------------------------------------------------------------------
  energy-cutoff  :      600.00
  volume of cell :      183.77
      direct lattice vectors                 reciprocal lattice vectors
     0.000000000  0.000000000 -4.958863983     0.000000000  0.000000000 -0.201659090
     3.270806171 -5.665202470  0.000000000     0.152867512 -0.088258099  0.000000000
    -3.270806171 -5.665202470  0.000000000    -0.152867512 -0.088258099  0.000000000
  length of vectors
     4.958863983  6.541612342  6.541612342     0.201659090  0.176516198  0.176516198

VASP's OUTCAR for Cs2PoF6 (P3m1), relaxed in r2SCAN+rVV10
  FREE ENERGIE OF THE ION-ELECTRON SYSTEM (eV)
  ---------------------------------------------------
  free  energy   TOTEN  =      -153.05401910 eV
  energy  without entropy=     -153.05401910  energy(sigma->0) =     -153.05401910
  in kB      -2.86628    -2.40111    -2.57952    -0.01789    -0.02723    -0.07575
  external pressure =       -2.62 kB  Pullay stress =        0.00 kB
 VOLUME and BASIS-vectors are now :
 -----------------------------------------------------------------------------
  energy-cutoff  :      600.00
  volume of cell :      179.46
      direct lattice vectors                 reciprocal lattice vectors
     4.910942347 -0.001863185 -0.001634924     0.203626810 -0.000122850 -0.000151997
     0.003927068  6.494029172  0.012266808     0.000028989  0.154154951 -0.088601879
     0.006158423  3.237820220  5.633359045     0.000059034 -0.000335713  0.177706872
  length of vectors
     4.910942972  6.494041945  6.497557375     0.203626903  0.177803382  0.177707199

VASP's OUTCAR for Cs2PoF6 (Cm), relaxed in r2SCAN+D3(BJ)
  FREE ENERGIE OF THE ION-ELECTRON SYSTEM (eV)
  ---------------------------------------------------
  free  energy   TOTEN  =      -469.43175336 eV
  energy  without entropy=     -469.43175336  energy(sigma->0) =     -469.43175336
 Edisp (eV)   -1.65796
  in kB      -2.10346    -1.89445    -2.12988    -0.05177     0.03880    -0.03410
  external pressure =       -2.04 kB  Pullay stress =        0.00 kB
 VOLUME and BASIS-vectors are now :
 -----------------------------------------------------------------------------
  energy-cutoff  :      600.00
  volume of cell :      541.05
      direct lattice vectors                 reciprocal lattice vectors
     4.687131636 -0.000164571  0.000756551     0.213350098  0.000021860  0.000014994
    -0.001182704 11.547145014 -0.005925243    -0.000005038  0.086627179  0.050057957
    -0.000110715 -5.778385886  9.999714216    -0.000016144  0.000051329  0.100032518
  length of vectors
     4.687131700 11.547146595 11.549200313     0.213350099  0.100050324  0.100032533

VASP's OUTCAR for Cs2PoF6 (Cm), relaxed in r2SCAN+D4
  FREE ENERGIE OF THE ION-ELECTRON SYSTEM (eV)
  ---------------------------------------------------
  free  energy   TOTEN  =      -468.93983340 eV
  energy  without entropy=     -468.93983340  energy(sigma->0) =     -468.93983340
  Edisp (eV):   -1.15285
  in kB      -2.75698    -2.62864    -2.64571    -0.02887     0.01436    -0.02069
  external pressure =       -2.68 kB  Pullay stress =        0.00 kB
 VOLUME and BASIS-vectors are now :
 -----------------------------------------------------------------------------
  energy-cutoff  :      600.00
  volume of cell :      546.38
      direct lattice vectors                 reciprocal lattice vectors
     4.710120726  0.000527083  0.000384831     0.212308782 -0.000009681  0.000032060
     0.000528781 11.579462105 -0.005117382    -0.000013747  0.086381871  0.049946523
    -0.001777323 -5.793843292 10.020377092    -0.000008161  0.000044115  0.099822150
  length of vectors
     4.710120771 11.579463248 11.574825282     0.212308784  0.099782178  0.099822160

VASP's OUTCAR for Cs2PoF6 (Cm), relaxed in r2SCAN+rVV10
  FREE ENERGIE OF THE ION-ELECTRON SYSTEM (eV)
  ---------------------------------------------------
  free  energy   TOTEN  =      -459.33640273 eV
  energy  without entropy=     -459.33640273  energy(sigma->0) =     -459.33640273
  in kB      -2.38176    -2.42041    -2.35343    -0.04790    -0.08384    -0.04001
  external pressure =       -2.39 kB  Pullay stress =        0.00 kB
 VOLUME and BASIS-vectors are now :
 -----------------------------------------------------------------------------
  energy-cutoff  :      600.00
  volume of cell :      531.67
      direct lattice vectors                 reciprocal lattice vectors
     4.636592340 -0.005559082  0.002572694     0.215675206 -0.000308917  0.000107180
     0.016479255 11.511085910  0.016842831     0.000132083  0.086945999 -0.050171851
     0.003285769  5.753114893  9.969948199    -0.000055877 -0.000146803  0.100386155
  length of vectors
     4.636596386 11.511110028 11.510786630     0.215675454  0.100383458  0.100386277

VASP's OUTCAR for Po (C2/m), relaxed in r2SCAN+D3(BJ)
  FREE ENERGIE OF THE ION-ELECTRON SYSTEM (eV)
  ---------------------------------------------------
  free  energy   TOTEN  =       -59.56387689 eV
  energy  without entropy=      -59.56160333  energy(sigma->0) =      -59.56274011
 Edisp (eV)   -0.21902
  in kB       2.02324     1.81855     0.27957     0.00000     0.00000     1.83673
  external pressure =        1.37 kB  Pullay stress =        0.00 kB
 VOLUME and BASIS-vectors are now :
 -----------------------------------------------------------------------------
  energy-cutoff  :      600.00
  volume of cell :       36.19
      direct lattice vectors                 reciprocal lattice vectors
     2.351058951 -2.326469620 -0.012618000     0.212745179 -0.214917915  0.013984520
     2.351058951  2.326469620 -0.012618000     0.212745179  0.214917915  0.013984520
    -0.217520290  0.000000000  3.309115502     0.001622439  0.000000000  0.302302205
  length of vectors
     3.307581942  3.307581942  3.316256999     0.302730553  0.302730553  0.302306559

VASP's OUTCAR for Po (C2/m), relaxed in r2SCAN+D4
  FREE ENERGIE OF THE ION-ELECTRON SYSTEM (eV)
  ---------------------------------------------------
  free  energy   TOTEN  =       -59.51418695 eV
  energy  without entropy=      -59.51187258  energy(sigma->0) =      -59.51302977
  Edisp (eV):   -0.16730
  in kB       0.71441     0.44279    -1.52456     0.00000     0.00000     2.00133
  external pressure =       -0.12 kB  Pullay stress =        0.00 kB
 VOLUME and BASIS-vectors are now :
 -----------------------------------------------------------------------------
  energy-cutoff  :      600.00
  volume of cell :       36.50
      direct lattice vectors                 reciprocal lattice vectors
     2.354262161 -2.334944833 -0.010934404     0.212444783 -0.214137822  0.013783554
     2.354262161  2.334944833 -0.010934404     0.212444783  0.214137822  0.013783554
    -0.215445350 -0.000000000  3.320641514     0.001399101 -0.000000000  0.301237404
  length of vectors
     3.315816228  3.315816228  3.327623291     0.301956585  0.301956585  0.301240653

VASP's OUTCAR for Po (C2/m), relaxed in r2SCAN+rVV10
  FREE ENERGIE OF THE ION-ELECTRON SYSTEM (eV)
  ---------------------------------------------------
  free  energy   TOTEN  =       -58.81799352 eV
  energy  without entropy=      -58.81609851  energy(sigma->0) =      -58.81704601
  in kB       0.17259     0.97720     0.20558     0.00000     0.00000     1.45416
  external pressure =        0.45 kB  Pullay stress =        0.00 kB
 VOLUME and BASIS-vectors are now :
 -----------------------------------------------------------------------------
  energy-cutoff  :      600.00
  volume of cell :       36.35
      direct lattice vectors                 reciprocal lattice vectors
     2.374674764 -2.311618085 -0.002211941     0.210566929 -0.216298706  0.012646057
     2.374674764  2.311618085 -0.002211941     0.210566929  0.216298706  0.012646057
    -0.198852214  0.000000000  3.311047875     0.000281338  0.000000000  0.302036087
  length of vectors
     3.314010153  3.314010153  3.317013752     0.302131568  0.302131568  0.302036218
